# The filling of voids for S12: CaTi2V4O15

Its self-consistent runs, the preliminary ones and those for corrections included. Energies and band edges depend on the cutoff and k-points, and different programs and functionals share no zero
| Program | Functional | Cutoff (eV) | Cell | Å³/atom | k-points | Energy (eV) | Pressure (GPa) | Largest force (eV/Å) |
| --- | --- | --- | --- | --- | --- | --- | --- | --- |
| VASP | r2scan+rvv10 (spin) | 500 | Ca1Ti2V4O15 | 14.187 | 9 | −254.34792 |  | 0.0482 |
| VASP | r2scan+rvv10 | 600 | Ca1Ti2V4O15 | 14.216 | 6 | −254.45220 | −0.017 | 0.0056 |
| VASP | r2scan+rvv10 (spin) | 500 | Ca1Ti2V4O15Li2 | 12.603 | 10 | −266.94956 |  | 1.0068 |
| VASP | r2scan+rvv10 (spin) | 600 | Ca1Ti2V4O15Li2 | 12.725 | 10 | −267.52275 | −0.034 | 0.0312 |
| VASP | r2scan+rvv10 (spin) | 600 | Ca1Ti2V4O15Li2 | 12.725 | 52 | −267.52368 | −0.034 | 0.0314 |
| VASP | r2scan+rvv10 (spin) | 500 | Ca1Ti2V4O15Li2 | 12.964 | 9 | −267.22398 |  | 0.7185 |
| VASP | r2scan+rvv10 (spin) | 600 | Ca1Ti2V4O15Li2 | 13.158 | 9 | −267.50185 | −0.004 | 0.0350 |
| VASP | r2scan+rvv10 (spin) | 600 | Ca1Ti2V4O15Li2 | 13.158 | 29 | −267.50267 | −0.039 | 0.0346 |
| VASP | r2scan+rvv10 (spin) | 500 | Ca1Ti2V4O15Li2 | 13.158 | 9 | −267.38236 |  | 0.0301 |
| VASP | r2scan+rvv10 (spin) | 600 | Ca1Ti2V4O15Li2 | 13.145 | 13 | −267.50173 | 0.016 | 0.0142 |
| VASP | r2scan+rvv10 (spin) | 600 | Ca1Ti2V4O15Li2 | 13.145 | 29 | −267.50271 | 0.023 | 0.0147 |
| VASP | r2scan+rvv10 | 500 | Ca1Ti2V4O15Li2 | 13.145 | 15 | −266.89967 |  | 0.8666 |
| VASP | r2scan+rvv10 (spin) | 500 | Ca1Ti2V4O15Li2 | 13.145 | 15 | −267.38136 |  | 0.0198 |
| VASP | r2scan+rvv10 (spin) | 500 | Ca1Ti2V4O15Li2 | 13.145 | 15 | −267.37080 |  | 0.0591 |
| VASP | r2scan+rvv10 (spin) | 500 | Ca1Ti2V4O15Li2 | 13.145 | 15 | −267.38137 |  | 0.0218 |
| VASP | r2scan+rvv10 (spin) | 500 | Ca1Ti2V4O15Li2 | 13.145 | 15 | −267.38136 |  | 0.0222 |
| VASP | r2scan+rvv10 (spin) | 500 | Ca1Ti2V4O15Li2 | 13.145 | 15 | −267.38136 |  | 0.0215 |
| VASP | r2scan+rvv10 (spin) | 600 | Ca1Ti2V4O15Li2 | 13.145 | 43 | −267.50280 | 0.023 | 0.0142 |
| VASP | r2scan+rvv10 | 600 | Ca1Ti2V4O15Li2 | 13.152 | 23 | −267.15921 | −0.016 | 0.0082 |
| VASP | r2scan+rvv10 | 600 | Ca1Ti2V4O15Li2 | 13.152 | 43 | −267.15873 | −0.049 | 0.0111 |
| VASP | r2scan+rvv10 (spin) | 600 | Ca1Ti2V4O15Li2 | 13.145 | 23 | −267.49211 | 0.029 | 0.0533 |
| VASP | r2scan+rvv10 (spin) | 500 | Ti4O8 | 10.222 | 16 | −146.40333 |  | 0.0331 |
| VASP | r2scan+rvv10 | 600 | Ti4O8 | 10.145 | 12 | −146.45188 | 0.024 | 0.0082 |
| VASP | r2scan+rvv10 | 600 | Ti4O8 | 10.145 | 39 | −146.45347 | 0.033 | 0.0082 |
| VASP | r2scan+rvv10 (spin) | 500 | V2O4 | 9.779 | 15 | −70.80992 |  | 0.0001 |
| VASP | r2scan+rvv10 (spin) | 600 | V2O4 | 9.656 | 24 | −70.82915 | 0.282 | 0.0129 |
| VASP | r2scan+rvv10 | 500 | V2O4 | 9.656 | 36 | −70.33132 |  | 0.1466 |
| VASP | r2scan+rvv10 (spin) | 500 | V2O4 | 9.656 | 36 | −70.79242 |  | 0.0370 |
| VASP | r2scan+rvv10 (spin) | 500 | V2O4 | 9.656 | 36 | −70.51815 |  | 0.0458 |
| VASP | r2scan+rvv10 (spin) | 500 | V4O8 | 9.656 | 20 | −141.09201 |  | 0.5440 |
| VASP | r2scan+rvv10 (spin) | 500 | V4O8 | 9.656 | 28 | −141.24445 |  | 0.0790 |
| VASP | r2scan+rvv10 (spin) | 500 | V4O8 | 9.656 | 18 | −141.09711 |  | 0.5009 |
| VASP | r2scan+rvv10 (spin) | 500 | V2O4 | 9.656 | 36 | −70.79461 |  | 0.0437 |
| VASP | r2scan+rvv10 (spin) | 600 | V4O8 | 9.644 | 15 | −141.08275 | 0.145 | 0.0163 |
| VASP | r2scan+rvv10 (spin) | 600 | V2O4 | 9.656 | 90 | −70.82967 | 0.245 | 0.0396 |
| VASP | r2scan+rvv10 (spin) | 600 | V4O8 | 9.644 | 50 | −141.08182 | 0.222 | 0.0177 |
| VASP | r2scan+rvv10 (spin) | 600 | V4O8 | 9.704 | 15 | −141.38358 | 0.291 | 0.0305 |
| VASP | r2scan+rvv10 (spin) | 600 | V4O8 | 9.704 | 30 | −141.38592 | 0.296 | 0.0263 |
| VASP | r2scan+rvv10 (spin) | 500 | Ca4V4O14 | 13.231 | 14 | −257.90522 |  | 0.5147 |
| VASP | r2scan+rvv10 | 600 | Ca4V4O14 | 12.869 | 10 | −258.07545 | −0.146 | 0.0177 |
| VASP | r2scan+rvv10 | 600 | Ca4V4O14 | 12.869 | 42 | −258.07535 | −0.045 | 0.0197 |
| VASP | r2scan+rvv10 (spin) | 500 | Li6V2O8 | 10.429 | 12 | −143.33519 |  | 0.3984 |
| VASP | r2scan+rvv10 | 600 | Li6V2O8 | 10.380 | 10 | −143.42132 | −0.054 | 0.0225 |
| VASP | r2scan+rvv10 | 600 | Li6V2O8 | 10.380 | 30 | −143.42127 | −0.155 | 0.0227 |
| VASP | r2scan+rvv10 (spin) | 500 | Li4V8O20 | 11.828 | 8 | −341.82866 |  | 0.5570 |
| VASP | r2scan+rvv10 (spin) | 600 | Li4V8O20 | 11.570 | 8 | −342.11708 | 0.000 | 0.0110 |
| VASP | r2scan+rvv10 (spin) | 600 | Li4V8O20 | 11.570 | 22 | −342.11892 | −0.019 | 0.0102 |
| VASP | r2scan+rvv10 | 500 | Li4V8O20 | 11.570 | 12 | −340.11830 |  | 0.8256 |
| VASP | r2scan+rvv10 (spin) | 500 | Li4V8O20 | 11.570 | 12 | −341.96164 |  | 0.0318 |
| VASP | r2scan+rvv10 (spin) | 500 | Li4V8O20 | 11.570 | 12 | −341.95677 |  | 0.0555 |
| VASP | r2scan+rvv10 (spin) | 500 | Li4V8O20 | 11.570 | 12 | −341.96852 |  | 0.0308 |
| VASP | r2scan+rvv10 (spin) | 600 | Li4V8O20 | 11.570 | 16 | −342.12522 | −0.081 | 0.0136 |
| VASP | r2scan+rvv10 (spin) | 500 | Ti2O4 | 10.403 | 15 | −73.14892 |  | 0.0108 |
| VASP | r2scan+rvv10 | 600 | Ti2O4 | 10.331 | 12 | −73.17050 | 0.100 | 0.0048 |
| VASP | r2scan+rvv10 | 600 | Ti2O4 | 10.331 | 42 | −73.17343 | 0.074 | 0.0068 |
| VASP | r2scan+rvv10 (spin) | 600 | Ca1Ti2V4O15Li2 | 13.145 | 43 | −267.50279 | 0.025 | 0.0133 |
